# Powder patterns and thermal motion: Fe5Pd4O2F14, polymorph S7

DFT here is VASP in r²SCAN+rVV10.

The nominal charges in Fe5Pd4O2F14 are Fe +2, Pd +2, O -2 and F -1.

Conventional cell of polymorph S7 at 300 K, from DFT's static cell and the learned potential's expansion by zero-point and thermal motion together
| Space group | a (Å) | b | c | α (°) | β | γ |
| --- | --- | --- | --- | --- | --- | --- |
| P1 | 5.419 | 5.416 | 27.120 | 88.3 | 86.4 | 61.6 |

Its highest X-ray peaks from 2θ = 3.1° to 70°, simulated for a wavelength of 1.5406 Å and lines 0.12° wide, each given by the reflection that adds the most at its top, and how far the learned potential's own cell would shift that
| h k l | d (Å) | 2θ (°) | Peak's height (highest = 100) | Shift in 2θ (°) |
| --- | --- | --- | --- | --- |
| 0 0 2 | 13.533 | 6.53 | 100 | −0.20 |
| 0 0 4 | 6.766 | 13.07 | 35 | −0.41 |
| 0 0 6 | 4.511 | 19.66 | 21 | −0.62 |
| 1 0 4 | 4.001 | 22.20 | 9 | −0.31 |
| 0 0 8 | 3.383 | 26.32 | 14 | −0.84 |
| 0 0 10 | 2.707 | 33.07 | 9 | −1.06 |

Mean square displacements in S7 at 300 K, in the learned potential (Å²)
| O | F | Fe | Pd |
| --- | --- | --- | --- |
| 0.0089 | 0.0165 | 0.0072 | 0.0073 |

Limits and warnings
Texture, absorption, anomalous scattering and diffuse scattering are left out.
The neutron pattern is the nuclei's alone, with no magnetic lines.
No separate long-range electric term is added to the phonons, so the splitting of longitudinal from transverse optical modes is missing at Γ and rough near it.
Fluorescence from Fe would raise the background at this wavelength (copper Kα₁).


Relaxed in the learned potential, S7 has the same structure as S8, with no atom over 0.01 Å from its counterpart. So the thermal
  motion and expansion here are that one structure's, and can't tell those polymorphs apart.